# A search for the first reaction for F2-1: Ge2Bi3Sb3F32

Its self-consistent runs, the preliminary ones and those for corrections included. Energies and band edges depend on the cutoff and k-points, and different programs and functionals share no zero
| Program | Functional | Cutoff (eV) | Cell | Å³/atom | k-points | Energy (eV) | Pressure (GPa) | Largest force (eV/Å) |
| --- | --- | --- | --- | --- | --- | --- | --- | --- |
| VASP | r2scan+rvv10 (spin) | 500 | Sb2F10 | 16.310 | 19 | −107.47192 |  | 0.1253 |
| VASP | r2scan+rvv10 | 600 | Sb2F10 | 13.361 | 10 | −107.70286 | 0.010 | 0.0331 |
| VASP | r2scan+rvv10 | 600 | Sb2F10 | 13.405 | 14 | −107.70492 | −0.017 | 0.0069 |
| VASP | r2scan+rvv10 | 600 | Sb2F10 | 13.405 | 71 | −107.70511 | −0.055 | 0.0065 |
| VASP | r2scan+rvv10 (spin) | 500 | Bi2Ge2F14 | 14.236 | 8 | −229.93893 |  | 0.1703 |
| VASP | r2scan+rvv10 | 600 | Bi2Ge2F14 | 13.704 | 6 | −229.97059 | 0.041 | 0.0163 |
| VASP | r2scan+rvv10 | 600 | Bi2Ge2F14 | 13.704 | 28 | −229.97036 | 0.002 | 0.0164 |
| VASP | r2scan+rvv10 (spin) | 500 | Sb2Bi2F16 | 14.417 | 14 | −262.16200 |  | 0.1628 |
| VASP | r2scan+rvv10 | 600 | Sb2Bi2F16 | 14.295 | 7 | −262.17020 | 0.096 | 0.0370 |
| VASP | r2scan+rvv10 | 600 | Sb2Bi2F16 | 14.295 | 38 | −262.17056 | 0.316 | 0.0311 |
| VASP | r2scan+rvv10 (spin) | 500 | Sb1F5 | 14.772 | 11 | −53.83589 |  | 0.1006 |
| VASP | r2scan+rvv10 | 600 | Sb1F5 | 13.246 | 9 | −53.86921 | −0.037 | 0.0068 |
| VASP | r2scan+rvv10 | 600 | Sb1F5 | 13.246 | 42 | −53.87094 | 0.016 | 0.0086 |
| VASP | r2scan+rvv10 (spin) | 500 | F2H2 | 8.729 | 34 | −19.13009 |  | 0.0816 |
| VASP | r2scan+rvv10 | 600 | F2H2 | 8.233 | 24 | −19.13858 | 0.002 | 0.0064 |
| VASP | r2scan+rvv10 | 600 | F2H2 | 8.233 | 111 | −19.13857 | −0.187 | 0.0071 |
| VASP | r2scan+rvv10 (spin) | 500 | Sb16F64 | 15.546 | 4 | −784.14553 |  | 0.1488 |
| VASP | r2scan+rvv10 | 600 | Sb16F64 | 15.097 | 3 | −783.97481 | 0.074 | 0.0081 |
| VASP | r2scan+rvv10 | 600 | Sb16F64 | 15.097 | 9 | −783.97653 | 0.058 | 0.0054 |
| VASP | r2scan+rvv10 (spin) | 500 | Sb8F28 | 15.848 | 6 | −371.42206 |  | 0.1195 |
| VASP | r2scan+rvv10 | 600 | Sb8F28 | 14.776 | 4 | −371.53667 | −0.013 | 0.0128 |
| VASP | r2scan+rvv10 | 600 | Sb8F28 | 14.776 | 17 | −371.53502 | 0.044 | 0.0122 |
| VASP | r2scan+rvv10 (spin) | 500 | Sb1H7F12 | 10.900 | 10 | −120.78759 |  | 1.0289 |
| VASP | r2scan+rvv10 | 600 | Sb1H7F12 | 9.831 | 7 | −121.08914 | −0.052 | 0.0162 |
| VASP | r2scan+rvv10 | 600 | Sb1H7F12 | 9.831 | 33 | −121.09040 | −0.056 | 0.0173 |
| VASP | r2scan+rvv10 | 600 | F1H1 | 975.000 | 1 | −9.02222 | 0.001 | 0.0004 |
